# Self-consistent phonons for S2: ErAs3O9

Its self-consistent runs, the preliminary ones and those for corrections included. Energies and band edges depend on the cutoff and k-points, and different programs and functionals share no zero. A gap that is reported also takes in k-points off these meshes
| Program | Functional | Cutoff (eV) | Cell | Å³/atom | k-points | Energy (eV) | Band edges on its mesh (eV) | Pressure (GPa) | Largest force (eV/Å) |
| --- | --- | --- | --- | --- | --- | --- | --- | --- | --- |
| Our DFT code | pbesol (4f in the core) | 500 | Er2As6O18 | 11.323 | 10 | −55579.88611 | 7.6793 11.1558 | 2.673 | 0.2644 |
| Our DFT code | pbesol (4f in the core) | 500 | Er2As6O18 | 11.474 | 10 | −55579.92584 | 7.4920 10.8163 | −0.004 | 0.0068 |
| Our DFT code | pbesol (4f in the core) | 500 | Er2As6O18 | 11.474 | 27 | −55579.92598 | 7.4920 10.8163 | −0.004 | 0.0068 |
| Our DFT code | pbesol (4f in the core) | 500 | Er2As6O18 | 11.474 | 16 | −55579.92599 | 7.4743 11.0339 | −0.004 | 0.0068 |
| Our DFT code | pbesol (4f in the core) | 500 | Er4As12O36 | 11.565 | 8 | −111156.92182 | 7.7709 10.6747 | 0.755 | 5.0800 |
| Our DFT code | pbesol (4f in the core) | 500 | Er4As12O36 | 11.565 | 8 | −111157.37988 | 7.5298 10.6895 | 0.085 | 3.4548 |
| Our DFT code | pbesol (4f in the core) | 500 | Er4As12O36 | 11.565 | 8 | −111157.39777 | 7.4141 10.5938 | −0.616 | 3.4309 |
| Our DFT code | pbesol (4f in the core) | 500 | Er4As12O36 | 11.565 | 8 | −111157.26005 | 7.5003 10.6722 | −0.650 | 3.9602 |
| Our DFT code | pbesol (4f in the core) | 500 | Er4As12O36 | 11.565 | 8 | −111157.28373 | 7.6722 10.6496 | 0.296 | 3.0152 |
| Our DFT code | pbesol (4f in the core) | 500 | Er4As12O36 | 11.565 | 8 | −111156.98796 | 7.7056 10.7198 | 1.009 | 3.0524 |
| Our DFT code | pbesol (4f in the core) | 500 | Er4As12O36 | 11.565 | 8 | −111157.33863 | 7.5782 10.6699 | −0.178 | 2.9094 |
| Our DFT code | pbesol (4f in the core) | 500 | Er4As12O36 | 11.565 | 8 | −111157.42798 | 7.5441 10.6792 | −1.076 | 4.5850 |
| Our DFT code | pbesol (4f in the core) | 500 | Er4As12O36 | 11.565 | 8 | −111157.58083 | 7.7026 10.6785 | −1.433 | 3.7492 |
| Our DFT code | pbesol (4f in the core) | 500 | Er4As12O36 | 11.565 | 8 | −111157.67632 | 7.5308 10.7466 | −0.245 | 2.5293 |
| Our DFT code | pbesol (4f in the core) | 500 | Er4As12O36 | 11.565 | 8 | −111156.69691 | 7.5904 10.5724 | −0.543 | 3.0053 |
| Our DFT code | pbesol (4f in the core) | 500 | Er4As12O36 | 11.565 | 8 | −111157.31785 | 7.7599 10.6710 | −0.682 | 2.5097 |
| Our DFT code | pbesol (4f in the core) | 500 | Er4As12O36 | 11.565 | 8 | −111157.10119 | 7.7683 10.7521 | −0.249 | 4.4370 |
| Our DFT code | pbesol (4f in the core) | 500 | Er4As12O36 | 11.565 | 8 | −111157.23550 | 7.5396 10.6410 | −1.460 | 2.6647 |
